# A search for the full decomposition for F1-1: Y3Ga5B8O24

Its self-consistent runs, the preliminary ones and those for corrections included. Energies and band edges depend on the cutoff and k-points, and different programs and functionals share no zero
| Program | Functional | Cutoff (eV) | Cell | Å³/atom | k-points | Energy (eV) | Pressure (GPa) | Largest force (eV/Å) |
| --- | --- | --- | --- | --- | --- | --- | --- | --- |
| VASP | r2scan+rvv10 (spin) | 500 | Ga2B2O6 | 8.589 | 13 | −95.07110 |  | 0.0368 |
| VASP | r2scan+rvv10 | 600 | Ga2B2O6 | 8.534 | 10 | −95.09014 | 0.022 | 0.0010 |
| VASP | r2scan+rvv10 | 600 | Ga2B2O6 | 8.534 | 32 | −95.09107 | 0.050 | 0.0010 |
| VASP | r2scan+rvv10 (spin) | 500 | Y6B6O18 | 10.917 | 8 | −370.59619 |  | 0.0917 |
| VASP | r2scan+rvv10 | 600 | Y6B6O18 | 10.835 | 7 | −370.61299 | 0.035 | 0.0060 |
| VASP | r2scan+rvv10 | 600 | Y6B6O18 | 10.835 | 18 | −370.61460 | 0.039 | 0.0055 |
| VASP | r2scan+rvv10 (spin) | 500 | Y4B16 | 10.145 | 8 | −210.72321 |  | 0.3526 |
| VASP | r2scan+rvv10 | 600 | Y4B16 | 10.097 | 12 | −210.82351 | 0.034 | 0.0171 |
| VASP | r2scan+rvv10 | 600 | Y4B16 | 10.097 | 36 | −210.89069 | 0.045 | 0.0804 |
| VASP | r2scan+rvv10 (spin) | 500 | Y3Ga8 | 19.893 | 9 | −155.24250 |  | 0.1637 |
| VASP | r2scan+rvv10 | 600 | Y3Ga8 | 19.694 | 13 | −155.31548 | −0.012 | 0.0171 |
| VASP | r2scan+rvv10 | 600 | Y3Ga8 | 19.694 | 64 | −155.27804 | −0.063 | 0.0355 |
| VASP | r2scan+rvv10 (spin) | 500 | Y2Ga12 | 19.031 | 6 | −176.93407 |  | 0.1580 |
| VASP | r2scan+rvv10 | 600 | Y2Ga12 | 18.585 | 9 | −176.80203 | 0.004 | 0.0077 |
| VASP | r2scan+rvv10 | 600 | Y2Ga12 | 18.585 | 30 | −176.91655 | 0.039 | 0.0327 |
